# A comparison of methods: Sc3Si2As3F32 (part 1 of 2)

The nominal charges in Sc3Si2As3F32 are Sc +3, Si +4, As +5 and F -1.

VASP's OUTCAR for polymorph S1, relaxed in r2SCAN+D3(BJ)
  FREE ENERGIE OF THE ION-ELECTRON SYSTEM (eV)
  ---------------------------------------------------
  free  energy   TOTEN  =      -328.35720424 eV
  energy  without entropy=     -328.35720424  energy(sigma->0) =     -328.35720424
 Edisp (eV)   -1.61288
  in kB      -5.39691    -5.34196    -4.92307    -0.01099     0.01382    -0.06829
  external pressure =       -5.22 kB  Pullay stress =        0.00 kB
 VOLUME and BASIS-vectors are now :
 -----------------------------------------------------------------------------
  energy-cutoff  :      600.00
  volume of cell :      574.27
      direct lattice vectors                 reciprocal lattice vectors
     7.325685267 -0.008194838 -0.001215712     0.136450945 -0.043490173 -0.038602954
     2.354410492  7.380044487  0.007826483     0.000148134  0.135475097 -0.020572451
     3.517092767  1.608772091 10.619520187     0.000015512 -0.000104823  0.094176955
  length of vectors
     7.325689952  7.746506738 11.301871446     0.148325465  0.137028280  0.094177015

VASP's OUTCAR for polymorph S1, relaxed in r2SCAN+D4
  FREE ENERGIE OF THE ION-ELECTRON SYSTEM (eV)
  ---------------------------------------------------
  free  energy   TOTEN  =      -328.40548730 eV
  energy  without entropy=     -328.40548730  energy(sigma->0) =     -328.40548730
  Edisp (eV):   -1.66030
  in kB      -5.41446    -5.34246    -4.91716    -0.01330     0.01234    -0.06716
  external pressure =       -5.22 kB  Pullay stress =        0.00 kB
 VOLUME and BASIS-vectors are now :
 -----------------------------------------------------------------------------
  energy-cutoff  :      600.00
  volume of cell :      574.59
      direct lattice vectors                 reciprocal lattice vectors
     7.326145221 -0.008602034 -0.001533771     0.136438309 -0.043472990 -0.038584524
     2.354149284  7.381358325  0.007941726     0.000154732  0.135449203 -0.020570349
     3.516768474  1.609200646 10.622527901     0.000019584 -0.000107543  0.094149358
  length of vectors
     7.326150432  7.747679178 11.304657723     0.148304007  0.137002371  0.094149422

VASP's OUTCAR for polymorph S1, relaxed in r2SCAN+rVV10
  FREE ENERGIE OF THE ION-ELECTRON SYSTEM (eV)
  ---------------------------------------------------
  free  energy   TOTEN  =      -315.92636314 eV
  energy  without entropy=     -315.92636314  energy(sigma->0) =     -315.92636314
  in kB      -4.40091    -4.39412    -4.39388     0.02161     0.03913     0.03147
  external pressure =       -4.40 kB  Pullay stress =        0.00 kB
 VOLUME and BASIS-vectors are now :
 -----------------------------------------------------------------------------
  energy-cutoff  :      600.00
  volume of cell :      562.49
      direct lattice vectors                 reciprocal lattice vectors
     7.303284067  0.087680597  0.004115870     0.137455109 -0.042349536 -0.038988567
     2.267250454  7.373777187 -0.016181257    -0.001621746  0.136068248 -0.021009705
     3.484529997  1.659968710 10.481727822    -0.000056478  0.000226686  0.095386994
  length of vectors
     7.303811538  7.714484847 11.169783505     0.149021805  0.137690253  0.095387280

VASP's OUTCAR for polymorph S4, relaxed in r2SCAN+D3(BJ)
  FREE ENERGIE OF THE ION-ELECTRON SYSTEM (eV)
  ---------------------------------------------------
  free  energy   TOTEN  =      -328.29332883 eV
  energy  without entropy=     -328.29332883  energy(sigma->0) =     -328.29332883
 Edisp (eV)   -1.55923
  in kB      -4.95142    -5.22558    -4.74765    -0.02841     0.09922     0.09363
  external pressure =       -4.97 kB  Pullay stress =        0.00 kB
 VOLUME and BASIS-vectors are now :
 -----------------------------------------------------------------------------
  energy-cutoff  :      600.00
  volume of cell :      598.43
      direct lattice vectors                 reciprocal lattice vectors
     7.337735851  0.002880588  0.008006020     0.136329119 -0.032152688 -0.031781597
     1.730039250  7.329826664  0.005698134    -0.000014946  0.136459922 -0.035400029
     3.276457456  2.888323671 11.132517603    -0.000098034 -0.000046724  0.089867916
  length of vectors
     7.337740784  7.531230125 11.958701237     0.143629711  0.140976851  0.089867982

VASP's OUTCAR for polymorph S4, relaxed in r2SCAN+D4
  FREE ENERGIE OF THE ION-ELECTRON SYSTEM (eV)
  ---------------------------------------------------
  free  energy   TOTEN  =      -328.34128204 eV
  energy  without entropy=     -328.34128204  energy(sigma->0) =     -328.34128204
  Edisp (eV):   -1.60673
  in kB      -4.95383    -5.21942    -4.74203    -0.03073     0.10215     0.08608
  external pressure =       -4.97 kB  Pullay stress =        0.00 kB
 VOLUME and BASIS-vectors are now :
 -----------------------------------------------------------------------------
  energy-cutoff  :      600.00
  volume of cell :      598.61
      direct lattice vectors                 reciprocal lattice vectors
     7.338414109  0.002733657  0.007834082     0.136315121 -0.032144778 -0.031775713
     1.730052102  7.330833596  0.005798321    -0.000013035  0.136441211 -0.035400294
     3.276442488  2.888879769 11.133227910    -0.000095914 -0.000048441  0.089862006
  length of vectors
     7.338418800  7.532213162 11.959492690     0.143613352  0.140958806  0.089862070

VASP's OUTCAR for polymorph S4, relaxed in r2SCAN+rVV10
  FREE ENERGIE OF THE ION-ELECTRON SYSTEM (eV)
  ---------------------------------------------------
  free  energy   TOTEN  =      -315.83873060 eV
  energy  without entropy=     -315.83873060  energy(sigma->0) =     -315.83873060
  in kB      -3.98441    -4.52536    -4.54484    -0.15960     0.13722    -0.14358
  external pressure =       -4.35 kB  Pullay stress =        0.00 kB
 VOLUME and BASIS-vectors are now :
 -----------------------------------------------------------------------------
  energy-cutoff  :      600.00
  volume of cell :      586.54
      direct lattice vectors                 reciprocal lattice vectors
     7.305425166  0.008641184 -0.019624005     0.136835155 -0.031989409 -0.032482673
     1.710982769  7.300731965  0.017747628    -0.000257062  0.137118667 -0.035317827
     3.275120036  2.839491282 11.000261896     0.000244523 -0.000278293  0.090905960
  length of vectors
     7.305456633  7.498564145 11.823488647     0.144230046  0.141594293  0.090906715

VASP's OUTCAR for polymorph S3, relaxed in r2SCAN+D3(BJ)
  FREE ENERGIE OF THE ION-ELECTRON SYSTEM (eV)
  ---------------------------------------------------
  free  energy   TOTEN  =      -328.33799879 eV
  energy  without entropy=     -328.33799879  energy(sigma->0) =     -328.33799879
 Edisp (eV)   -1.62621
  in kB      -4.78212    -4.86993    -4.81163     0.04845     0.04492    -0.21642
  external pressure =       -4.82 kB  Pullay stress =        0.00 kB
 VOLUME and BASIS-vectors are now :
 -----------------------------------------------------------------------------
  energy-cutoff  :      600.00
  volume of cell :      569.63
      direct lattice vectors                 reciprocal lattice vectors
     7.385091223 -0.005390143  0.001818409     0.135391566 -0.035653533 -0.039180816
     1.924986412  7.309928908  0.000054441     0.000105467  0.136772633 -0.022909582
     3.517826865  1.764493718 10.550409445    -0.000023336  0.000005439  0.094789923
  length of vectors
     7.385093414  7.559142368 11.260536550     0.145386337  0.138678092  0.094789926

VASP's OUTCAR for polymorph S3, relaxed in r2SCAN+D4
  FREE ENERGIE OF THE ION-ELECTRON SYSTEM (eV)
  ---------------------------------------------------
  free  energy   TOTEN  =      -328.38592439 eV
  energy  without entropy=     -328.38592439  energy(sigma->0) =     -328.38592439
  Edisp (eV):   -1.67344
  in kB      -4.60065    -4.67356    -4.60066     0.05818     0.05236    -0.20564
  external pressure =       -4.62 kB  Pullay stress =        0.00 kB
 VOLUME and BASIS-vectors are now :
 -----------------------------------------------------------------------------
  energy-cutoff  :      600.00
  volume of cell :      569.86
      direct lattice vectors                 reciprocal lattice vectors
     7.384728667 -0.005888480  0.002815940     0.135401111 -0.035644169 -0.039190238
     1.924398431  7.310752908 -0.000511044     0.000117771  0.136752217 -0.022886777
     3.518951652  1.763301577 10.554121869    -0.000036121  0.000016132  0.094759059
  length of vectors
     7.384731552  7.559789525 11.264179580     0.145395469  0.138654200  0.094759068

VASP's OUTCAR for polymorph S3, relaxed in r2SCAN+rVV10
  FREE ENERGIE OF THE ION-ELECTRON SYSTEM (eV)
  ---------------------------------------------------
  free  energy   TOTEN  =      -315.91325925 eV
  energy  without entropy=     -315.91325925  energy(sigma->0) =     -315.91325925
  in kB      -4.64553    -4.73460    -4.75586     0.06517     0.06203    -0.00204
  external pressure =       -4.71 kB  Pullay stress =        0.00 kB
 VOLUME and BASIS-vectors are now :
 -----------------------------------------------------------------------------
  energy-cutoff  :      600.00
  volume of cell :      560.11
      direct lattice vectors                 reciprocal lattice vectors
     7.358763357  0.018128277  0.004171999     0.136002065 -0.035410899 -0.039567894
     1.905483036  7.287839191  0.027312412    -0.000325611  0.137384864 -0.022639732
     3.493823666  1.731829458 10.459025251    -0.000053400 -0.000344638  0.095686108
  length of vectors
     7.358786869  7.532875390 11.162313662     0.146000383  0.139238156  0.095686744

VASP's OUTCAR for polymorph S20, relaxed in r2SCAN+D3(BJ)
  FREE ENERGIE OF THE ION-ELECTRON SYSTEM (eV)
  ---------------------------------------------------
  free  energy   TOTEN  =      -328.22186133 eV
  energy  without entropy=     -328.22186133  energy(sigma->0) =     -328.22186133
 Edisp (eV)   -1.56841
  in kB      -4.25718    -3.40619    -3.65371    -0.01846     0.02754     0.13137
  external pressure =       -3.77 kB  Pullay stress =        0.00 kB
 VOLUME and BASIS-vectors are now :
 -----------------------------------------------------------------------------
  energy-cutoff  :      600.00
  volume of cell :      589.91
      direct lattice vectors                 reciprocal lattice vectors
     7.106620008 -0.004453880  0.020135349     0.140703640  0.038852063  0.012204425
    -2.045303460  7.409678821 -0.008166342     0.000020249  0.134989237  0.022712657
    -0.451300570 -1.885062466 11.203985620    -0.000252852  0.000028567  0.089248574
  length of vectors
     7.106649929  7.686785619 11.370418923     0.146478480  0.136886666  0.089248937

VASP's OUTCAR for polymorph S20, relaxed in r2SCAN+D4
  FREE ENERGIE OF THE ION-ELECTRON SYSTEM (eV)
  ---------------------------------------------------
  free  energy   TOTEN  =      -328.27216369 eV
  energy  without entropy=     -328.27216369  energy(sigma->0) =     -328.27216369
  Edisp (eV):   -1.61231
  in kB      -4.94987    -4.18026    -4.15537    -0.02623     0.04604    -0.07285
  external pressure =       -4.43 kB  Pullay stress =        0.00 kB
 VOLUME and BASIS-vectors are now :
 -----------------------------------------------------------------------------
  energy-cutoff  :      600.00
  volume of cell :      592.28
      direct lattice vectors                 reciprocal lattice vectors
     7.111121091 -0.004519768  0.020076792     0.140615098  0.038793146  0.012170526
    -2.046664770  7.420472768 -0.005875862     0.000021784  0.134786229  0.022627837
    -0.451681846 -1.884371416 11.224985982    -0.000251490  0.000001171  0.089077048
  length of vectors
     7.111150869  7.697550734 11.391013230     0.146374983  0.136672408  0.089077403

VASP's OUTCAR for polymorph S20, relaxed in r2SCAN+rVV10
  FREE ENERGIE OF THE ION-ELECTRON SYSTEM (eV)
  ---------------------------------------------------
  free  energy   TOTEN  =      -315.74875081 eV
  energy  without entropy=     -315.74875081  energy(sigma->0) =     -315.74875081
  in kB      -3.48301    -4.18565    -4.44561    -0.09521     0.03059     0.02038
  external pressure =       -4.04 kB  Pullay stress =        0.00 kB
 VOLUME and BASIS-vectors are now :
 -----------------------------------------------------------------------------
  energy-cutoff  :      600.00
  volume of cell :      580.98
      direct lattice vectors                 reciprocal lattice vectors
     7.070843460 -0.012162658 -0.018050971     0.141523579  0.038654787  0.012239070
    -2.017709849  7.390582135 -0.010446856     0.000290502  0.135418524  0.022549831
    -0.456501237 -1.852047905 11.127986350     0.000229841  0.000189833  0.089904541
  length of vectors
     7.070876962  7.661068232 11.290285870     0.147217223  0.137283487  0.089905035

VASP's OUTCAR for polymorph S2, relaxed in r2SCAN+D3(BJ)
  FREE ENERGIE OF THE ION-ELECTRON SYSTEM (eV)
  ---------------------------------------------------
  free  energy   TOTEN  =      -328.30313962 eV
  energy  without entropy=     -328.30313962  energy(sigma->0) =     -328.30313962
 Edisp (eV)   -1.56872
  in kB      -4.87726    -4.30059    -4.30250     0.02726    -0.14519    -0.03488
  external pressure =       -4.49 kB  Pullay stress =        0.00 kB
 VOLUME and BASIS-vectors are now :
 -----------------------------------------------------------------------------
  energy-cutoff  :      600.00
  volume of cell :      591.27
      direct lattice vectors                 reciprocal lattice vectors
     7.109721350  0.001227125  0.002075498     0.140665537 -0.035530440 -0.023692692
     1.895991332  7.504175527  0.003122555    -0.000015239  0.133274060 -0.026594384
     2.425710136  2.212109129 11.084287507    -0.000026335 -0.000030892  0.090229725
  length of vectors
     7.109721759  7.739989872 11.560230361     0.147005269  0.135901569  0.090229734

VASP's OUTCAR for polymorph S2, relaxed in r2SCAN+D4
  FREE ENERGIE OF THE ION-ELECTRON SYSTEM (eV)
  ---------------------------------------------------
  free  energy   TOTEN  =      -328.35249069 eV
  energy  without entropy=     -328.35249069  energy(sigma->0) =     -328.35249069
  Edisp (eV):   -1.61749
  in kB      -4.93367    -4.33980    -4.33131     0.02024    -0.14416    -0.03731
  external pressure =       -4.53 kB  Pullay stress =        0.00 kB
 VOLUME and BASIS-vectors are now :
 -----------------------------------------------------------------------------
  energy-cutoff  :      600.00
  volume of cell :      591.51
      direct lattice vectors                 reciprocal lattice vectors
     7.110340772  0.001011359  0.002097606     0.140652276 -0.035515882 -0.023691198
     1.895928848  7.506155692  0.003333152    -0.000011105  0.133238604 -0.026596904
     2.425888461  2.212935955 11.084807320    -0.000026613 -0.000033343  0.090226047
  length of vectors
     7.110341153  7.741894508 11.560924431     0.146988821  0.135867292  0.090226057

VASP's OUTCAR for polymorph S2, relaxed in r2SCAN+rVV10
  FREE ENERGIE OF THE ION-ELECTRON SYSTEM (eV)
  ---------------------------------------------------
  free  energy   TOTEN  =      -315.83490103 eV
  energy  without entropy=     -315.83490103  energy(sigma->0) =     -315.83490103
  in kB      -4.33282    -4.26675    -4.14268    -0.00964     0.05456    -0.04677
  external pressure =       -4.25 kB  Pullay stress =        0.00 kB
 VOLUME and BASIS-vectors are now :
 -----------------------------------------------------------------------------
  energy-cutoff  :      600.00
  volume of cell :      581.14
      direct lattice vectors                 reciprocal lattice vectors
     7.084630499  0.015933242 -0.010939004     0.141192945 -0.035359288 -0.024092289
     1.871201756  7.476002789 -0.006045363    -0.000342441  0.133825313 -0.026857830
     2.425560362  2.208538025 10.973622219     0.000140559  0.000038477  0.091088801
  length of vectors
     7.084656861  7.706623791 11.453443494     0.147533607  0.136494229  0.091088917

VASP's OUTCAR for polymorph S6, relaxed in r2SCAN+D3(BJ)
  FREE ENERGIE OF THE ION-ELECTRON SYSTEM (eV)
  ---------------------------------------------------
  free  energy   TOTEN  =      -328.30423699 eV
  energy  without entropy=     -328.30423699  energy(sigma->0) =     -328.30423699
 Edisp (eV)   -1.58884
  in kB      -3.55892    -3.52611    -3.74642    -0.03944     0.04704     0.06211
  external pressure =       -3.61 kB  Pullay stress =        0.00 kB
 VOLUME and BASIS-vectors are now :
 -----------------------------------------------------------------------------
  energy-cutoff  :      600.00
  volume of cell :      586.51
      direct lattice vectors                 reciprocal lattice vectors
     7.385344158 -0.003195064  0.003063226     0.135397764 -0.031988720 -0.020008651
     1.729922986  7.320819422  0.002202109     0.000072899  0.136589518 -0.033289889
     2.227495033  2.642771309 10.848256163    -0.000038247 -0.000018694  0.092193122
  length of vectors
     7.385345484  7.522435469 11.385545050     0.140556675  0.140587761  0.092193131

VASP's OUTCAR for polymorph S6, relaxed in r2SCAN+D4
  FREE ENERGIE OF THE ION-ELECTRON SYSTEM (eV)
  ---------------------------------------------------
  free  energy   TOTEN  =      -328.35240415 eV
  energy  without entropy=     -328.35240415  energy(sigma->0) =     -328.35240415
  Edisp (eV):   -1.63624
  in kB      -3.51929    -3.48935    -3.70463    -0.03525     0.04410     0.06879
  external pressure =       -3.57 kB  Pullay stress =        0.00 kB
 VOLUME and BASIS-vectors are now :
 -----------------------------------------------------------------------------
  energy-cutoff  :      600.00
  volume of cell :      586.74
      direct lattice vectors                 reciprocal lattice vectors
     7.386163041 -0.003432869  0.002911683     0.135381315 -0.031977948 -0.020003303
     1.729879304  7.322127681  0.002335456     0.000076594  0.136564847 -0.033289955
     2.227434863  2.643440981 10.849270229    -0.000036350 -0.000020815  0.092184633
  length of vectors
     7.386164412  7.523698667 11.386654943     0.140537617  0.140563809  0.092184642

VASP's OUTCAR for polymorph S6, relaxed in r2SCAN+rVV10
  FREE ENERGIE OF THE ION-ELECTRON SYSTEM (eV)
  ---------------------------------------------------
  free  energy   TOTEN  =      -315.86150832 eV
  energy  without entropy=     -315.86150832  energy(sigma->0) =     -315.86150832
  in kB      -4.58389    -4.62863    -4.92207    -0.05190     0.07365    -0.21563
  external pressure =       -4.71 kB  Pullay stress =        0.00 kB
 VOLUME and BASIS-vectors are now :
 -----------------------------------------------------------------------------
  energy-cutoff  :      600.00
  volume of cell :      580.79
      direct lattice vectors                 reciprocal lattice vectors
     7.369956872  0.006403768 -0.007122689     0.135694208 -0.031963637 -0.020249136
     1.723137556  7.310755984  0.006984696    -0.000151095  0.136852189 -0.033301617
     2.227665721  2.626271496 10.782491702     0.000089735 -0.000109765  0.092751138
  length of vectors
     7.369963096  7.511085466 11.319095539     0.140870933  0.140845810  0.092751246

VASP's OUTCAR for polymorph S7, relaxed in r2SCAN+D3(BJ)
  FREE ENERGIE OF THE ION-ELECTRON SYSTEM (eV)
  ---------------------------------------------------
  free  energy   TOTEN  =      -328.26931050 eV
  energy  without entropy=     -328.26931050  energy(sigma->0) =     -328.26931050
 Edisp (eV)   -1.57214
  in kB      -4.91605    -4.56409    -4.38478    -0.04260     0.04299     0.20282
  external pressure =       -4.62 kB  Pullay stress =        0.00 kB
 VOLUME and BASIS-vectors are now :
 -----------------------------------------------------------------------------
  energy-cutoff  :      600.00
  volume of cell :      587.20
      direct lattice vectors                 reciprocal lattice vectors
     7.106692740  0.003919612  0.021616484     0.140793587 -0.035016447 -0.020332121
     1.879375382  7.553990307  0.004431268     0.000051784  0.132391551 -0.041030593
     2.424287184  3.391551120 10.946423769    -0.000278054  0.000015555  0.091410798
  length of vectors
     7.106726696  7.784268817 11.713410293     0.146500446  0.138603878  0.091411222

VASP's OUTCAR for polymorph S7, relaxed in r2SCAN+D4
  FREE ENERGIE OF THE ION-ELECTRON SYSTEM (eV)
  ---------------------------------------------------
  free  energy   TOTEN  =      -328.31941000 eV
  energy  without entropy=     -328.31941000  energy(sigma->0) =     -328.31941000
  Edisp (eV):   -1.62161
  in kB      -4.94968    -4.59400    -4.43257    -0.03951     0.05269     0.21526
  external pressure =       -4.66 kB  Pullay stress =        0.00 kB
 VOLUME and BASIS-vectors are now :
 -----------------------------------------------------------------------------
  energy-cutoff  :      600.00
  volume of cell :      587.44
      direct lattice vectors                 reciprocal lattice vectors
     7.107588619  0.003986412  0.021996799     0.140777266 -0.035011055 -0.020335801
     1.879682763  7.555269814  0.004850246     0.000052743  0.132371166 -0.041031545
     2.425201006  3.392598108 10.947920042    -0.000282876  0.000011701  0.091400589
  length of vectors
     7.107623775  7.785584935 11.715300896     0.146483983  0.138584689  0.091401027

VASP's OUTCAR for polymorph S7, relaxed in r2SCAN+rVV10
  FREE ENERGIE OF THE ION-ELECTRON SYSTEM (eV)
  ---------------------------------------------------
  free  energy   TOTEN  =      -315.80097904 eV
  energy  without entropy=     -315.80097904  energy(sigma->0) =     -315.80097904
  in kB      -4.29922    -4.29489    -4.37938     0.16151     0.06179    -0.02831
  external pressure =       -4.32 kB  Pullay stress =        0.00 kB
 VOLUME and BASIS-vectors are now :
 -----------------------------------------------------------------------------
  energy-cutoff  :      600.00
  volume of cell :      577.10
      direct lattice vectors                 reciprocal lattice vectors
     7.084116075 -0.001169903 -0.104487644     0.140824556 -0.034948992 -0.022410396
     1.871151104  7.528885480  0.016825489    -0.000578697  0.133056618 -0.040724655
     2.542207096  3.317174216 10.801830268     0.001363117 -0.000545322  0.092423560
  length of vectors
     7.084886704  7.757938265 11.582141376     0.146816939  0.139150624  0.092435220

VASP's OUTCAR for polymorph S8, relaxed in r2SCAN+D3(BJ)
  FREE ENERGIE OF THE ION-ELECTRON SYSTEM (eV)
  ---------------------------------------------------
  free  energy   TOTEN  =      -328.29550303 eV
  energy  without entropy=     -328.29550303  energy(sigma->0) =     -328.29550303
 Edisp (eV)   -1.56500
  in kB      -4.64337    -4.73331    -4.41904    -0.04497    -0.03627     0.10956
  external pressure =       -4.60 kB  Pullay stress =        0.00 kB
 VOLUME and BASIS-vectors are now :
 -----------------------------------------------------------------------------
  energy-cutoff  :      600.00
  volume of cell :      596.03
      direct lattice vectors                 reciprocal lattice vectors
     7.348086899  0.002213037  0.009572837     0.136138561 -0.031953027 -0.030008278
     1.719320967  7.327322441 -0.002141118     0.000008503  0.136462380 -0.038074249
     3.165890196  3.089317492 11.073167538    -0.000117691  0.000054010  0.090326976
  length of vectors
     7.348093468  7.526335319 11.924000278     0.143021679  0.141674379  0.090327069

VASP's OUTCAR for polymorph S8, relaxed in r2SCAN+D4
  FREE ENERGIE OF THE ION-ELECTRON SYSTEM (eV)
  ---------------------------------------------------
  free  energy   TOTEN  =      -328.34326343 eV
  energy  without entropy=     -328.34326343  energy(sigma->0) =     -328.34326343
  Edisp (eV):   -1.62072
  in kB      -2.96651    -3.06777    -3.15769    -0.03618    -0.19879    -0.05917
  external pressure =       -3.06 kB  Pullay stress =        0.00 kB
 VOLUME and BASIS-vectors are now :
 -----------------------------------------------------------------------------
  energy-cutoff  :      600.00
  volume of cell :      592.83
      direct lattice vectors                 reciprocal lattice vectors
     7.338163757 -0.001920229  0.012831904     0.136318286 -0.031925652 -0.030175429
     1.712879806  7.318688076 -0.005204569     0.000102396  0.136585439 -0.038117485
     3.164775786  3.078561401 11.039834186    -0.000158398  0.000101499  0.090598174
  length of vectors
     7.338175227  7.516460568 11.889965724     0.143221782  0.141804567  0.090598370

VASP's OUTCAR for polymorph S8, relaxed in r2SCAN+rVV10
  FREE ENERGIE OF THE ION-ELECTRON SYSTEM (eV)
  ---------------------------------------------------
  free  energy   TOTEN  =      -315.84508143 eV
  energy  without entropy=     -315.84508143  energy(sigma->0) =     -315.84508143
  in kB      -4.24279    -4.19502    -4.42388     0.02491     0.11979     0.17332
  external pressure =       -4.29 kB  Pullay stress =        0.00 kB
 VOLUME and BASIS-vectors are now :
 -----------------------------------------------------------------------------
  energy-cutoff  :      600.00
  volume of cell :      585.58
      direct lattice vectors                 reciprocal lattice vectors
     7.317766394  0.015759143 -0.104263632     0.136250458 -0.030838907 -0.032964279
     1.697319248  7.299745290  0.186394329    -0.000789696  0.138057117 -0.034558052
     3.289038864  2.772493446 11.000768007     0.001304742 -0.002631493  0.091175857
  length of vectors
     7.318526098  7.496793766 11.811917427     0.143533512  0.142318833  0.091223155

VASP's OUTCAR for polymorph S5, relaxed in r2SCAN+D3(BJ)
  FREE ENERGIE OF THE ION-ELECTRON SYSTEM (eV)
  ---------------------------------------------------
  free  energy   TOTEN  =      -328.30151599 eV
  energy  without entropy=     -328.30151599  energy(sigma->0) =     -328.30151599
 Edisp (eV)   -1.57724
  in kB      -3.44727    -3.47376    -3.73407     0.05200     0.05370     0.00342
  external pressure =       -3.55 kB  Pullay stress =        0.00 kB
 VOLUME and BASIS-vectors are now :
 -----------------------------------------------------------------------------
  energy-cutoff  :      600.00
  volume of cell :      589.80
      direct lattice vectors                 reciprocal lattice vectors
     7.337266896 -0.002236031 -0.004660362     0.136269763 -0.031426599 -0.017618970
     1.690472848  7.331066721 -0.001711983     0.000020026  0.136393260 -0.033912865
     2.045946977  2.725439700 10.962582282     0.000057934  0.000007940  0.091206598
  length of vectors
     7.337268716  7.523446062 11.480075387     0.140952146  0.140546093  0.091206616

VASP's OUTCAR for polymorph S5, relaxed in r2SCAN+D4
  FREE ENERGIE OF THE ION-ELECTRON SYSTEM (eV)
  ---------------------------------------------------
  free  energy   TOTEN  =      -328.34930568 eV
  energy  without entropy=     -328.34930568  energy(sigma->0) =     -328.34930568
  Edisp (eV):   -1.62429
  in kB      -3.46156    -3.47633    -3.70627     0.05318     0.05907     0.00523
  external pressure =       -3.55 kB  Pullay stress =        0.00 kB
 VOLUME and BASIS-vectors are now :
 -----------------------------------------------------------------------------
  energy-cutoff  :      600.00
  volume of cell :      590.01
      direct lattice vectors                 reciprocal lattice vectors
     7.338074390 -0.002482581 -0.004783903     0.136253421 -0.031415204 -0.017614826
     1.690412748  7.332473770 -0.001512416     0.000024025  0.136367088 -0.033915360
     2.045897589  2.726254666 10.963190913     0.000059459  0.000005104  0.091201954
  length of vectors
     7.338076369  7.524803594 11.480841277     0.140933289  0.140521297  0.091201974
